# A search for the first reaction for F2-1: K3AgSe2O6

Its self-consistent runs, the preliminary ones and those for corrections included. Energies and band edges depend on the cutoff and k-points, and different programs and functionals share no zero
| Program | Functional | Cutoff (eV) | Cell | Å³/atom | k-points | Energy (eV) | Pressure (GPa) | Largest force (eV/Å) |
| --- | --- | --- | --- | --- | --- | --- | --- | --- |
| VASP | r2scan+rvv10 (spin) | 500 | Ag8Se4 | 20.184 | 10 | −208.00235 |  | 0.0681 |
| VASP | r2scan+rvv10 | 600 | Ag8Se4 | 19.681 | 12 | −208.23296 | 0.037 | 0.0096 |
| VASP | r2scan+rvv10 (spin) | 500 | Ag8Se4 | 19.681 | 24 | −208.08990 |  | 0.0085 |
| VASP | r2scan+rvv10 | 500 | Ag8Se4 | 19.681 | 24 | −208.08989 |  | 0.0120 |
| VASP | r2scan+rvv10 | 600 | Ag8Se4 | 19.681 | 48 | −208.24038 | 0.020 | 0.0089 |
| VASP | r2scan+rvv10 (spin) | 500 | K8Se4O16 | 17.061 | 6 | −258.66438 |  | 0.2420 |
| VASP | r2scan+rvv10 | 600 | K8Se4O16 | 16.405 | 5 | −258.74893 | −0.015 | 0.0121 |
| VASP | r2scan+rvv10 | 600 | K8Se4O16 | 16.405 | 16 | −258.75004 | −0.026 | 0.0114 |
| VASP | r2scan+rvv10 | 600 | C1O2 | 650.000 | 1 | −25.19194 | −0.000 | 0.0065 |
| VASP | r2scan+rvv10 | 600 | C1O2 | 650.000 | 1 | −25.19194 | −0.000 | 0.0066 |
| VASP | r2scan+rvv10 (spin) | 500 | C4O8 | 17.268 | 4 | −101.83379 |  | 0.3835 |
| VASP | r2scan+rvv10 | 600 | C4O8 | 13.412 | 4 | −102.13508 | −0.073 | 0.0234 |
| VASP | r2scan+rvv10 | 600 | C4O8 | 13.446 | 4 | −102.13466 | −0.009 | 0.0006 |
| VASP | r2scan+rvv10 | 600 | C4O8 | 13.446 | 15 | −102.13500 | −0.185 | 0.0004 |
| VASP | r2scan+rvv10 (spin) | 500 | C4O8 | 14.733 | 6 | −102.00402 |  | 0.3249 |
| VASP | r2scan+rvv10 | 600 | C4O8 | 13.441 | 4 | −102.13432 | −0.038 | 0.0099 |
| VASP | r2scan+rvv10 | 600 | C4O8 | 13.441 | 15 | −102.13514 | −0.208 | 0.0097 |
| VASP | r2scan+rvv10 (spin) | 500 | C2O4 | 14.759 | 18 | −50.96311 |  | 0.3321 |
| VASP | r2scan+rvv10 | 600 | C2O4 | 13.429 | 15 | −51.01568 | −0.078 | 0.0307 |
| VASP | r2scan+rvv10 | 600 | C2O4 | 13.429 | 60 | −51.01582 | −0.233 | 0.0301 |
| VASP | r2scan+rvv10 (spin) | 500 | Ag8Se4O12 | 14.611 | 8 | −289.92002 |  | 0.1594 |
| VASP | r2scan+rvv10 | 600 | Ag8Se4O12 | 14.091 | 7 | −290.23722 | 0.010 | 0.0168 |
| VASP | r2scan+rvv10 | 600 | Ag8Se4O12 | 14.084 | 7 | −290.23771 | −0.006 | 0.0091 |
| VASP | r2scan+rvv10 | 600 | Ag8Se4O12 | 14.084 | 24 | −290.23866 | 0.012 | 0.0099 |
| VASP | r2scan+rvv10 (spin) | 500 | K4O10C4 | 13.971 | 10 | −162.16899 |  | 0.1249 |
| VASP | r2scan+rvv10 | 600 | K4O10C4 | 13.533 | 8 | −162.25311 | 0.023 | 0.0186 |
| VASP | r2scan+rvv10 | 600 | K4O10C4 | 13.533 | 30 | −162.25298 | −0.074 | 0.0182 |
| VASP | r2scan+rvv10 (spin) | 500 | K8Se16O36 | 17.199 | 4 | −567.72458 |  | 0.2793 |
| VASP | r2scan+rvv10 | 600 | K8Se16O36 | 16.176 | 4 | −567.97284 | 0.021 | 0.0108 |
| VASP | r2scan+rvv10 | 600 | K8Se16O36 | 16.176 | 11 | −567.97420 | 0.031 | 0.0109 |
| VASP | r2scan+rvv10 (spin) | 500 | K4Ag4C4O12 | 14.621 | 6 | −250.94950 |  | 0.0963 |
| VASP | r2scan+rvv10 | 600 | K4Ag4C4O12 | 13.895 | 4 | −251.20079 | −0.001 | 0.0082 |
| VASP | r2scan+rvv10 | 600 | K4Ag4C4O12 | 13.895 | 17 | −251.20056 | −0.105 | 0.0085 |
